# A pull to the peak of the stress for S1: Zn3BP3O12

Its self-consistent runs, the preliminary ones and those for corrections included. Energies and band edges depend on the cutoff and k-points, and different programs and functionals share no zero. A gap that is reported also takes in k-points off these meshes
| Program | Functional | Cutoff (eV) | Cell | Å³/atom | k-points | Energy (eV) | Band edges on its mesh (eV) | Pressure (GPa) | Largest force (eV/Å) |
| --- | --- | --- | --- | --- | --- | --- | --- | --- | --- |
| Our DFT code | r2scan+rvv10 | 500 | Zn6B2P6O24 | 11.124 | 11 | −38472.99328 | 4.3944 9.0890 | 0.002 | 0.0066 |
| Our DFT code | r2scan+rvv10 | 500 | Zn6B2P6O24 | 11.124 | 33 | −38472.99327 | 4.3948 9.0890 | 0.003 | 0.0066 |
| Our DFT code | r2scan+rvv10 | 500 | Zn6B2P6O24 | 11.172 | 16 | −38472.98564 | 4.3277 9.0198 | −0.194 | 0.0015 |
| Our DFT code | r2scan+rvv10 | 500 | Zn6B2P6O24 | 11.296 | 16 | −38472.96228 | 4.1866 8.8292 | −1.173 | 0.0021 |
| Our DFT code | r2scan+rvv10 | 500 | Zn6B2P6O24 | 11.271 | 16 | −38472.97213 | 4.2148 8.8796 | −0.880 | 0.0010 |
| Our DFT code | r2scan+rvv10 | 500 | Zn6B2P6O24 | 11.171 | 16 | −38472.97027 | 4.3422 9.0164 | −0.323 | 0.0013 |
| Our DFT code | r2scan+rvv10 | 500 | Zn6B2P6O24 | 11.175 | 16 | −38472.98749 | 4.3188 9.0179 | −0.149 | 0.0010 |
| Our DFT code | r2scan+rvv10 | 500 | Zn6B2P6O24 | 11.176 | 16 | −38472.98750 | 4.3180 9.0169 | −0.154 | 0.0018 |
| Our DFT code | r2scan+rvv10 | 500 | Zn6B2P6O24 | 11.176 | 16 | −38472.98750 | 4.3181 9.0171 | −0.153 | 0.0005 |
| Our DFT code | r2scan+rvv10 | 500 | Zn6B2P6O24 | 11.325 | 16 | −38472.88885 | 4.1248 8.8047 | −0.668 | 0.0017 |
| Our DFT code | r2scan+rvv10 | 500 | Zn6B2P6O24 | 11.329 | 16 | −38472.88955 | 4.1215 8.8002 | −0.700 | 0.0022 |
| Our DFT code | r2scan+rvv10 | 500 | Zn6B2P6O24 | 11.327 | 16 | −38472.89003 | 4.1245 8.8020 | −0.708 | 0.0015 |
| Our DFT code | r2scan+rvv10 | 500 | Zn6B2P6O24 | 11.326 | 16 | −38472.89005 | 4.1264 8.8037 | −0.702 | 0.0010 |
| Our DFT code | r2scan+rvv10 | 500 | Zn6B2P6O24 | 11.510 | 16 | −38472.55709 | 3.9389 8.5292 | −1.449 | 0.0006 |
| Our DFT code | r2scan+rvv10 | 500 | Zn6B2P6O24 | 11.503 | 16 | −38472.55974 | 3.9480 8.5394 | −1.435 | 0.0013 |
| Our DFT code | r2scan+rvv10 | 500 | Zn6B2P6O24 | 11.663 | 16 | −38472.00980 | 3.8270 8.2677 | −2.104 | 0.0021 |
| Our DFT code | r2scan+rvv10 | 500 | Zn6B2P6O24 | 11.683 | 16 | −38472.01233 | 3.8047 8.2442 | −2.245 | 0.0041 |
| Our DFT code | r2scan+rvv10 | 500 | Zn6B2P6O24 | 11.847 | 16 | −38471.21327 | 3.7699 7.9239 | −3.002 | 0.0048 |
| Our DFT code | r2scan+rvv10 | 500 | Zn6B2P6O24 | 11.872 | 16 | −38471.21767 | 3.7447 7.8943 | −3.105 | 0.0071 |
| Our DFT code | r2scan+rvv10 | 500 | Zn6B2P6O24 | 12.047 | 16 | −38470.54264 | 3.6817 7.5597 | −0.690 | 0.0103 |
| Our DFT code | r2scan+rvv10 | 500 | Zn6B2P6O24 | 12.218 | 16 | −38470.72462 | 3.5239 7.4361 | −1.229 | 0.0104 |
| Our DFT code | r2scan+rvv10 | 500 | Zn6B2P6O24 | 12.300 | 16 | −38470.81275 | 3.4452 7.4142 | −1.409 | 0.0043 |
| Our DFT code | r2scan+rvv10 | 500 | Zn6B2P6O24 | 12.309 | 16 | −38470.92434 | 3.3953 7.4975 | −1.686 | 0.0065 |
| Our DFT code | r2scan+rvv10 | 500 | Zn6B2P6O24 | 12.296 | 16 | −38471.26038 | 3.3502 7.5936 | −1.950 | 0.0047 |
| Our DFT code | r2scan+rvv10 | 500 | Zn6B2P6O24 | 12.193 | 16 | −38471.30646 | 3.4562 7.7137 | −1.668 | 0.0081 |
| Our DFT code | r2scan+rvv10 | 500 | Zn6B2P6O24 | 12.104 | 16 | −38471.34090 | 3.5421 7.8201 | −1.124 | 0.0090 |
| Our DFT code | r2scan+rvv10 | 500 | Zn6B2P6O24 | 12.045 | 16 | −38471.34539 | 3.6004 7.8864 | −0.838 | 0.0030 |
| Our DFT code | r2scan+rvv10 | 500 | Zn6B2P6O24 | 12.038 | 16 | −38471.34586 | 3.6073 7.8929 | −0.821 | 0.0056 |
| Our DFT code | r2scan+rvv10 | 500 | Zn6B2P6O24 | 11.779 | 16 | −38471.64596 | 3.7670 8.0740 | −2.727 | 0.0075 |
| Our DFT code | r2scan+rvv10 | 500 | Zn6B2P6O24 | 11.961 | 16 | −38470.82215 | 3.7192 7.6912 | −1.171 | 0.0037 |
| Our DFT code | r2scan+rvv10 | 500 | Zn6B2P6O24 | 12.101 | 16 | −38470.93727 | 3.5961 7.5777 | −1.279 | 0.0027 |
| Our DFT code | r2scan+rvv10 | 500 | Zn6B2P6O24 | 12.164 | 16 | −38470.97309 | 3.5441 7.5442 | −1.300 | 0.0072 |
| Our DFT code | r2scan+rvv10 | 500 | Zn6B2P6O24 | 12.157 | 16 | −38470.98650 | 3.5535 7.5727 | −1.165 | 0.0055 |
| Our DFT code | r2scan+rvv10 | 500 | Zn6B2P6O24 | 12.126 | 16 | −38471.06949 | 3.5513 7.6990 | −1.217 | 0.0078 |
| Our DFT code | r2scan+rvv10 | 500 | Zn6B2P6O24 | 12.078 | 16 | −38471.39968 | 3.5411 7.8312 | −1.191 | 0.0067 |
| Our DFT code | r2scan+rvv10 | 500 | Zn6B2P6O24 | 11.921 | 16 | −38471.40674 | 3.7024 8.0137 | −0.648 | 0.0084 |
| Our DFT code | r2scan+rvv10 | 500 | Zn6B2P6O24 | 11.911 | 16 | −38471.43359 | 3.7177 8.0355 | −0.406 | 0.0088 |
| Our DFT code | r2scan+rvv10 | 500 | Zn6B2P6O24 | 11.912 | 16 | −38471.43416 | 3.7162 8.0331 | −0.432 | 0.0032 |
| Our DFT code | r2scan+rvv10 | 500 | Zn6B2P6O24 | 11.826 | 16 | −38471.43901 | 3.7554 7.9854 | −2.937 | 0.0061 |
| Our DFT code | r2scan+rvv10 | 500 | Zn6B2P6O24 | 11.917 | 16 | −38470.98674 | 3.7336 7.7905 | −3.056 | 0.0051 |
| Our DFT code | r2scan+rvv10 | 500 | Zn6B2P6O24 | 11.937 | 16 | −38471.00114 | 3.7125 7.7504 | −1.854 | 0.0033 |
| Our DFT code | r2scan+rvv10 | 500 | Zn6B2P6O24 | 12.046 | 16 | −38471.05428 | 3.6327 7.6612 | −1.229 | 0.0044 |
| Our DFT code | r2scan+rvv10 | 500 | Zn6B2P6O24 | 12.088 | 16 | −38471.05958 | 3.5970 7.6259 | −1.275 | 0.0034 |
| Our DFT code | r2scan+rvv10 | 500 | Zn6B2P6O24 | 12.076 | 16 | −38471.05953 | 3.6090 7.6382 | −1.220 | 0.0070 |
